# Tests for magnetic moments: Li4MgN2O8

The nominal charges in Li4MgN2O8 are Li +1, Mg +2, N +5 and O -2.

Our DFT code, spin-polarised r²SCAN, polymorph S222, seeded moments: parallel (some lines and columns)
Crystal: 30 atoms, lattice volume = 327.604 Å³
Starting moments: Σ|m| = 30 μB on 30 of 30 sites
SCF iter   1: F=-16097.936712 eV  dr2=6.46e1  M=0.250 μB ∫|m|=2.270 μB
SCF iter   2: F=-16120.050076 eV  dr2=2.54e1  M=0.000 μB ∫|m|=1.642 μB
SCF iter  10: F=-16130.909083 eV  dr2=1.11e-4  M=0.000 μB ∫|m|=0.067 μB
SCF iter  18: F=-16130.909417 eV  dr2=1.15e-10  M=0.000 μB ∫|m|=0.000 μB
SCF converged after 18 iterations
Magnetization: 0.0000 μB (80.0000 up, 80.0000 down)
Absolute magnetization: 0.0000 μB (∫|ρ↑−ρ↓|, with the PAW one-centre terms)
E sigma→0 (E₀):  -16130.909417 eV

Our DFT code, spin-polarised r²SCAN, polymorph S222, seeded moments: opposed 1 (some lines and columns)
Crystal: 30 atoms, lattice volume = 327.604 Å³
Starting moments: Σ|m| = 30 μB on 30 of 30 sites
SCF iter   1: F=-16099.223322 eV  dr2=6.25e1  M=0.000 μB ∫|m|=4.414 μB
SCF iter   2: F=-16123.068881 eV  dr2=1.83e1  M=0.000 μB ∫|m|=3.734 μB
SCF iter  11: F=-16130.909290 eV  dr2=7.28e-5  M=0.000 μB ∫|m|=0.027 μB
SCF iter  20: F=-16130.909417 eV  dr2=2.80e-11  M=0.000 μB ∫|m|=0.000 μB
SCF converged after 20 iterations
Magnetization: 0.0000 μB (80.0000 up, 80.0000 down)
Absolute magnetization: 0.0000 μB (∫|ρ↑−ρ↓|, with the PAW one-centre terms)
E sigma→0 (E₀):  -16130.909417 eV

Our DFT code, spin-polarised r²SCAN, polymorph S222, seeded moments: opposed 2 (some lines and columns)
Crystal: 30 atoms, lattice volume = 327.604 Å³
Starting moments: Σ|m| = 30 μB on 30 of 30 sites
SCF iter   1: F=-16099.371399 eV  dr2=6.25e1  M=-0.000 μB ∫|m|=3.852 μB
SCF iter   2: F=-16123.220489 eV  dr2=1.83e1  M=0.000 μB ∫|m|=3.240 μB
SCF iter  11: F=-16130.909325 eV  dr2=5.94e-5  M=0.000 μB ∫|m|=0.023 μB
SCF iter  20: F=-16130.909417 eV  dr2=2.14e-11  M=0.000 μB ∫|m|=0.000 μB
SCF converged after 20 iterations
Magnetization: 0.0000 μB (80.0000 up, 80.0000 down)
Absolute magnetization: 0.0000 μB (∫|ρ↑−ρ↓|, with the PAW one-centre terms)
E sigma→0 (E₀):  -16130.909417 eV

Our DFT code, spin-polarised r²SCAN, polymorph S229, seeded moments: parallel (some lines and columns)
Crystal: 30 atoms, lattice volume = 330.476 Å³
Starting moments: Σ|m| = 30 μB on 30 of 30 sites
SCF iter   1: F=-16097.739229 eV  dr2=6.51e1  M=0.250 μB ∫|m|=2.279 μB
SCF iter   2: F=-16123.661667 eV  dr2=1.86e1  M=0.000 μB ∫|m|=1.635 μB
SCF iter  10: F=-16130.907613 eV  dr2=3.78e-5  M=0.000 μB ∫|m|=0.063 μB
SCF iter  18: F=-16130.907897 eV  dr2=5.05e-11  M=0.000 μB ∫|m|=0.000 μB
SCF converged after 18 iterations
Magnetization: 0.0000 μB (80.0000 up, 80.0000 down)
Absolute magnetization: 0.0000 μB (∫|ρ↑−ρ↓|, with the PAW one-centre terms)
E sigma→0 (E₀):  -16130.907897 eV

Our DFT code, spin-polarised r²SCAN, polymorph S229, seeded moments: opposed 1 (some lines and columns)
Crystal: 30 atoms, lattice volume = 330.476 Å³
Starting moments: Σ|m| = 30 μB on 30 of 30 sites
SCF iter   1: F=-16099.215751 eV  dr2=6.27e1  M=0.000 μB ∫|m|=4.478 μB
SCF iter   2: F=-16123.095676 eV  dr2=1.84e1  M=0.000 μB ∫|m|=3.797 μB
SCF iter  11: F=-16130.907823 eV  dr2=5.22e-5  M=0.000 μB ∫|m|=0.019 μB
SCF iter  20: F=-16130.907897 eV  dr2=1.76e-11  M=0.000 μB ∫|m|=0.000 μB
SCF converged after 20 iterations
Magnetization: 0.0000 μB (80.0000 up, 80.0000 down)
Absolute magnetization: 0.0000 μB (∫|ρ↑−ρ↓|, with the PAW one-centre terms)
E sigma→0 (E₀):  -16130.907897 eV

Our DFT code, spin-polarised r²SCAN, polymorph S229, seeded moments: opposed 2 (some lines and columns)
Crystal: 30 atoms, lattice volume = 330.476 Å³
Starting moments: Σ|m| = 30 μB on 30 of 30 sites
SCF iter   1: F=-16099.254611 eV  dr2=6.29e1  M=0.000 μB ∫|m|=3.879 μB
SCF iter   2: F=-16123.277768 eV  dr2=1.83e1  M=0.000 μB ∫|m|=3.256 μB
SCF iter  11: F=-16130.907815 eV  dr2=5.49e-5  M=0.000 μB ∫|m|=0.021 μB
SCF iter  20: F=-16130.907897 eV  dr2=2.15e-11  M=0.000 μB ∫|m|=0.000 μB
SCF converged after 20 iterations
Magnetization: 0.0000 μB (80.0000 up, 80.0000 down)
Absolute magnetization: 0.0000 μB (∫|ρ↑−ρ↓|, with the PAW one-centre terms)
E sigma→0 (E₀):  -16130.907897 eV

Our DFT code, spin-polarised r²SCAN, polymorph S40, seeded moments: parallel (some lines and columns)
Crystal: 30 atoms, lattice volume = 295.235 Å³
Starting moments: Σ|m| = 30 μB on 30 of 30 sites
SCF iter   1: F=-16096.377010 eV  dr2=6.68e1  M=0.013 μB ∫|m|=2.231 μB
SCF iter   2: F=-16122.876838 eV  dr2=1.93e1  M=0.000 μB ∫|m|=1.559 μB
SCF iter  10: F=-16131.307137 eV  dr2=3.43e-5  M=0.000 μB ∫|m|=0.066 μB
SCF iter  18: F=-16131.307456 eV  dr2=3.82e-11  M=0.000 μB ∫|m|=0.000 μB
SCF converged after 18 iterations
Magnetization: 0.0000 μB (80.0000 up, 80.0000 down)
Absolute magnetization: 0.0000 μB (∫|ρ↑−ρ↓|, with the PAW one-centre terms)
E sigma→0 (E₀):  -16131.307456 eV

Our DFT code, spin-polarised r²SCAN, polymorph S40, seeded moments: opposed 1 (some lines and columns)
Crystal: 30 atoms, lattice volume = 295.235 Å³
Starting moments: Σ|m| = 30 μB on 30 of 30 sites
SCF iter   1: F=-16096.292763 eV  dr2=6.57e1  M=0.000 μB ∫|m|=4.443 μB
SCF iter   2: F=-16122.224441 eV  dr2=1.94e1  M=0.000 μB ∫|m|=3.720 μB
SCF iter  11: F=-16131.307377 eV  dr2=3.62e-5  M=0.000 μB ∫|m|=0.021 μB
SCF iter  20: F=-16131.307456 eV  dr2=1.64e-11  M=0.000 μB ∫|m|=0.000 μB
SCF converged after 20 iterations
Magnetization: 0.0000 μB (80.0000 up, 80.0000 down)
Absolute magnetization: 0.0000 μB (∫|ρ↑−ρ↓|, with the PAW one-centre terms)
E sigma→0 (E₀):  -16131.307456 eV

Our DFT code, spin-polarised r²SCAN, polymorph S40, seeded moments: opposed 2 (some lines and columns)
Crystal: 30 atoms, lattice volume = 295.235 Å³
Starting moments: Σ|m| = 30 μB on 30 of 30 sites
SCF iter   1: F=-16096.314883 eV  dr2=6.58e1  M=0.000 μB ∫|m|=4.033 μB
SCF iter   2: F=-16122.314943 eV  dr2=1.94e1  M=0.000 μB ∫|m|=3.353 μB
SCF iter  11: F=-16131.307386 eV  dr2=2.82e-5  M=0.000 μB ∫|m|=0.020 μB
SCF iter  20: F=-16131.307456 eV  dr2=1.32e-11  M=0.000 μB ∫|m|=0.000 μB
SCF converged after 20 iterations
Magnetization: 0.0000 μB (80.0000 up, 80.0000 down)
Absolute magnetization: 0.0000 μB (∫|ρ↑−ρ↓|, with the PAW one-centre terms)
E sigma→0 (E₀):  -16131.307456 eV

Our DFT code, spin-polarised r²SCAN, polymorph S43, seeded moments: parallel (some lines and columns)
Crystal: 30 atoms, lattice volume = 294.854 Å³
Starting moments: Σ|m| = 30 μB on 30 of 30 sites
SCF iter   1: F=-16095.436613 eV  dr2=6.82e1  M=0.000 μB ∫|m|=2.211 μB
SCF iter   2: F=-16122.093567 eV  dr2=2.05e1  M=0.000 μB ∫|m|=1.549 μB
SCF iter  10: F=-16131.255391 eV  dr2=3.45e-5  M=0.000 μB ∫|m|=0.062 μB
SCF iter  18: F=-16131.255671 eV  dr2=5.83e-11  M=0.000 μB ∫|m|=0.000 μB
SCF converged after 18 iterations
Magnetization: 0.0000 μB (80.0000 up, 80.0000 down)
Absolute magnetization: 0.0000 μB (∫|ρ↑−ρ↓|, with the PAW one-centre terms)
E sigma→0 (E₀):  -16131.255671 eV

Our DFT code, spin-polarised r²SCAN, polymorph S43, seeded moments: opposed 1 (some lines and columns)
Crystal: 30 atoms, lattice volume = 294.854 Å³
Starting moments: Σ|m| = 30 μB on 30 of 30 sites
SCF iter   1: F=-16095.075352 eV  dr2=6.74e1  M=0.000 μB ∫|m|=4.437 μB
SCF iter   2: F=-16121.406002 eV  dr2=2.05e1  M=0.000 μB ∫|m|=3.717 μB
SCF iter  11: F=-16131.255578 eV  dr2=2.65e-5  M=0.000 μB ∫|m|=0.026 μB
SCF iter  20: F=-16131.255671 eV  dr2=2.80e-11  M=0.000 μB ∫|m|=0.000 μB
SCF converged after 20 iterations
Magnetization: 0.0000 μB (80.0000 up, 80.0000 down)
Absolute magnetization: 0.0000 μB (∫|ρ↑−ρ↓|, with the PAW one-centre terms)
E sigma→0 (E₀):  -16131.255671 eV

Our DFT code, spin-polarised r²SCAN, polymorph S43, seeded moments: opposed 2 (some lines and columns)
Crystal: 30 atoms, lattice volume = 294.854 Å³
Starting moments: Σ|m| = 30 μB on 30 of 30 sites
SCF iter   1: F=-16095.472583 eV  dr2=6.71e1  M=0.000 μB ∫|m|=3.908 μB
SCF iter   2: F=-16121.567779 eV  dr2=2.05e1  M=0.000 μB ∫|m|=3.301 μB
SCF iter  11: F=-16131.255595 eV  dr2=1.95e-5  M=0.000 μB ∫|m|=0.023 μB
SCF iter  21: F=-16131.255671 eV  dr2=5.10e-12  M=0.000 μB ∫|m|=0.000 μB
SCF converged after 21 iterations
Magnetization: 0.0000 μB (80.0000 up, 80.0000 down)
Absolute magnetization: 0.0000 μB (∫|ρ↑−ρ↓|, with the PAW one-centre terms)
E sigma→0 (E₀):  -16131.255671 eV

Our DFT code, spin-polarised r²SCAN, polymorph S45, seeded moments: parallel (some lines and columns)
Crystal: 30 atoms, lattice volume = 297.869 Å³
Starting moments: Σ|m| = 30 μB on 30 of 30 sites
SCF iter   1: F=-16095.426881 eV  dr2=6.72e1  M=0.186 μB ∫|m|=2.232 μB
SCF iter   2: F=-16123.215429 eV  dr2=1.87e1  M=0.000 μB ∫|m|=1.567 μB
SCF iter  10: F=-16131.259538 eV  dr2=2.54e-5  M=0.000 μB ∫|m|=0.059 μB
SCF iter  18: F=-16131.259794 eV  dr2=3.10e-11  M=0.000 μB ∫|m|=0.000 μB
SCF converged after 18 iterations
Magnetization: 0.0000 μB (80.0000 up, 80.0000 down)
Absolute magnetization: 0.0000 μB (∫|ρ↑−ρ↓|, with the PAW one-centre terms)
E sigma→0 (E₀):  -16131.259794 eV

Our DFT code, spin-polarised r²SCAN, polymorph S45, seeded moments: opposed 1 (some lines and columns)
Crystal: 30 atoms, lattice volume = 297.869 Å³
Starting moments: Σ|m| = 30 μB on 30 of 30 sites
SCF iter   1: F=-16096.808240 eV  dr2=6.49e1  M=0.000 μB ∫|m|=4.447 μB
SCF iter   2: F=-16122.416468 eV  dr2=1.90e1  M=0.000 μB ∫|m|=3.723 μB
SCF iter  11: F=-16131.259713 eV  dr2=4.63e-5  M=0.000 μB ∫|m|=0.021 μB
SCF iter  20: F=-16131.259794 eV  dr2=1.48e-11  M=0.000 μB ∫|m|=0.000 μB
SCF converged after 20 iterations
Magnetization: 0.0000 μB (80.0000 up, 80.0000 down)
Absolute magnetization: 0.0000 μB (∫|ρ↑−ρ↓|, with the PAW one-centre terms)
E sigma→0 (E₀):  -16131.259794 eV

Our DFT code, spin-polarised r²SCAN, polymorph S45, seeded moments: opposed 2 (some lines and columns)
Crystal: 30 atoms, lattice volume = 297.869 Å³
Starting moments: Σ|m| = 30 μB on 30 of 30 sites
SCF iter   1: F=-16096.928666 eV  dr2=6.49e1  M=0.000 μB ∫|m|=3.963 μB
SCF iter   2: F=-16122.521008 eV  dr2=1.90e1  M=0.000 μB ∫|m|=3.337 μB
SCF iter  11: F=-16131.259718 eV  dr2=4.24e-5  M=0.000 μB ∫|m|=0.020 μB
SCF iter  20: F=-16131.259794 eV  dr2=1.40e-11  M=0.000 μB ∫|m|=0.000 μB
SCF converged after 20 iterations
Magnetization: 0.0000 μB (80.0000 up, 80.0000 down)
Absolute magnetization: 0.0000 μB (∫|ρ↑−ρ↓|, with the PAW one-centre terms)
E sigma→0 (E₀):  -16131.259794 eV

Our DFT code, spin-polarised r²SCAN, polymorph S47, seeded moments: parallel (some lines and columns)
Crystal: 30 atoms, lattice volume = 294.836 Å³
Starting moments: Σ|m| = 30 μB on 30 of 30 sites
SCF iter   1: F=-16095.924220 eV  dr2=6.72e1  M=0.040 μB ∫|m|=2.230 μB
SCF iter   2: F=-16122.766598 eV  dr2=1.94e1  M=0.000 μB ∫|m|=1.559 μB
SCF iter  10: F=-16131.260992 eV  dr2=3.20e-5  M=0.000 μB ∫|m|=0.066 μB
SCF iter  18: F=-16131.261314 eV  dr2=4.32e-11  M=0.000 μB ∫|m|=0.000 μB
SCF converged after 18 iterations
Magnetization: 0.0000 μB (80.0000 up, 80.0000 down)
Absolute magnetization: 0.0000 μB (∫|ρ↑−ρ↓|, with the PAW one-centre terms)
E sigma→0 (E₀):  -16131.261314 eV

Our DFT code, spin-polarised r²SCAN, polymorph S47, seeded moments: opposed 1 (some lines and columns)
Crystal: 30 atoms, lattice volume = 294.836 Å³
Starting moments: Σ|m| = 30 μB on 30 of 30 sites
SCF iter   1: F=-16096.082910 eV  dr2=6.59e1  M=0.000 μB ∫|m|=4.441 μB
SCF iter   2: F=-16122.090744 eV  dr2=1.95e1  M=0.000 μB ∫|m|=3.717 μB
SCF iter  11: F=-16131.261236 eV  dr2=3.10e-5  M=0.000 μB ∫|m|=0.022 μB
SCF iter  20: F=-16131.261314 eV  dr2=1.65e-11  M=0.000 μB ∫|m|=0.000 μB
SCF converged after 20 iterations
Magnetization: 0.0000 μB (80.0000 up, 80.0000 down)
Absolute magnetization: 0.0000 μB (∫|ρ↑−ρ↓|, with the PAW one-centre terms)
E sigma→0 (E₀):  -16131.261314 eV

Our DFT code, spin-polarised r²SCAN, polymorph S47, seeded moments: opposed 2 (some lines and columns)
Crystal: 30 atoms, lattice volume = 294.836 Å³
Starting moments: Σ|m| = 30 μB on 30 of 30 sites
SCF iter   1: F=-16096.064863 eV  dr2=6.60e1  M=0.000 μB ∫|m|=4.025 μB
SCF iter   2: F=-16122.191505 eV  dr2=1.95e1  M=0.000 μB ∫|m|=3.344 μB
SCF iter  11: F=-16131.261246 eV  dr2=2.65e-5  M=0.000 μB ∫|m|=0.020 μB
SCF iter  20: F=-16131.261314 eV  dr2=1.36e-11  M=0.000 μB ∫|m|=0.000 μB
SCF converged after 20 iterations
Magnetization: 0.0000 μB (80.0000 up, 80.0000 down)
Absolute magnetization: 0.0000 μB (∫|ρ↑−ρ↓|, with the PAW one-centre terms)
E sigma→0 (E₀):  -16131.261314 eV

Our DFT code, spin-polarised r²SCAN, polymorph S51, seeded moments: parallel (some lines and columns)
Crystal: 30 atoms, lattice volume = 292.974 Å³
Starting moments: Σ|m| = 30 μB on 30 of 30 sites
SCF iter   1: F=-16094.867143 eV  dr2=6.90e1  M=0.000 μB ∫|m|=2.227 μB
SCF iter   2: F=-16122.216044 eV  dr2=2.03e1  M=0.000 μB ∫|m|=1.554 μB
SCF iter  10: F=-16131.266715 eV  dr2=3.29e-5  M=0.000 μB ∫|m|=0.066 μB
SCF iter  18: F=-16131.267040 eV  dr2=3.75e-11  M=0.000 μB ∫|m|=0.000 μB
SCF converged after 18 iterations
Magnetization: 0.0000 μB (80.0000 up, 80.0000 down)
Absolute magnetization: 0.0000 μB (∫|ρ↑−ρ↓|, with the PAW one-centre terms)
E sigma→0 (E₀):  -16131.267040 eV

Our DFT code, spin-polarised r²SCAN, polymorph S51, seeded moments: opposed 1 (some lines and columns)
Crystal: 30 atoms, lattice volume = 292.974 Å³
Starting moments: Σ|m| = 30 μB on 30 of 30 sites
SCF iter   1: F=-16094.569527 eV  dr2=6.81e1  M=0.000 μB ∫|m|=4.376 μB
SCF iter   2: F=-16121.547994 eV  dr2=2.03e1  M=0.000 μB ∫|m|=3.668 μB
SCF iter  11: F=-16131.266970 eV  dr2=2.07e-5  M=0.000 μB ∫|m|=0.021 μB
SCF iter  20: F=-16131.267040 eV  dr2=1.30e-11  M=0.000 μB ∫|m|=0.000 μB
SCF converged after 20 iterations
Magnetization: 0.0000 μB (80.0000 up, 80.0000 down)
Absolute magnetization: 0.0000 μB (∫|ρ↑−ρ↓|, with the PAW one-centre terms)
E sigma→0 (E₀):  -16131.267040 eV

Our DFT code, spin-polarised r²SCAN, polymorph S51, seeded moments: opposed 2 (some lines and columns)
Crystal: 30 atoms, lattice volume = 292.974 Å³
Starting moments: Σ|m| = 30 μB on 30 of 30 sites
SCF iter   1: F=-16094.765243 eV  dr2=6.80e1  M=0.000 μB ∫|m|=4.028 μB
SCF iter   2: F=-16121.650863 eV  dr2=2.03e1  M=0.000 μB ∫|m|=3.369 μB
SCF iter  11: F=-16131.266969 eV  dr2=2.20e-5  M=0.000 μB ∫|m|=0.022 μB
SCF iter  20: F=-16131.267040 eV  dr2=1.02e-11  M=0.000 μB ∫|m|=0.000 μB
SCF converged after 20 iterations
Magnetization: 0.0000 μB (80.0000 up, 80.0000 down)
Absolute magnetization: 0.0000 μB (∫|ρ↑−ρ↓|, with the PAW one-centre terms)
E sigma→0 (E₀):  -16131.267040 eV

Our DFT code, spin-polarised r²SCAN, polymorph S53, seeded moments: parallel (some lines and columns)
Crystal: 30 atoms, lattice volume = 294.660 Å³
Starting moments: Σ|m| = 30 μB on 30 of 30 sites
SCF iter   1: F=-16095.110371 eV  dr2=6.87e1  M=0.000 μB ∫|m|=2.214 μB
SCF iter   2: F=-16122.003117 eV  dr2=2.06e1  M=0.000 μB ∫|m|=1.549 μB
SCF iter  10: F=-16131.221348 eV  dr2=3.52e-5  M=0.000 μB ∫|m|=0.059 μB
SCF iter  19: F=-16131.221605 eV  dr2=1.30e-11  M=0.000 μB ∫|m|=0.000 μB
SCF converged after 19 iterations
Magnetization: 0.0000 μB (80.0000 up, 80.0000 down)
Absolute magnetization: 0.0000 μB (∫|ρ↑−ρ↓|, with the PAW one-centre terms)
E sigma→0 (E₀):  -16131.221605 eV

Our DFT code, spin-polarised r²SCAN, polymorph S53, seeded moments: opposed 1 (some lines and columns)
Crystal: 30 atoms, lattice volume = 294.660 Å³
Starting moments: Σ|m| = 30 μB on 30 of 30 sites
SCF iter   1: F=-16094.768836 eV  dr2=6.78e1  M=0.000 μB ∫|m|=4.437 μB
SCF iter   2: F=-16121.313808 eV  dr2=2.06e1  M=0.000 μB ∫|m|=3.716 μB
SCF iter  11: F=-16131.221504 eV  dr2=3.02e-5  M=0.000 μB ∫|m|=0.028 μB
SCF iter  20: F=-16131.221605 eV  dr2=3.14e-11  M=0.000 μB ∫|m|=0.000 μB
SCF converged after 20 iterations
Magnetization: 0.0000 μB (80.0000 up, 80.0000 down)
Absolute magnetization: 0.0000 μB (∫|ρ↑−ρ↓|, with the PAW one-centre terms)
E sigma→0 (E₀):  -16131.221605 eV

Our DFT code, spin-polarised r²SCAN, polymorph S53, seeded moments: opposed 2 (some lines and columns)
Crystal: 30 atoms, lattice volume = 294.660 Å³
Starting moments: Σ|m| = 30 μB on 30 of 30 sites
SCF iter   1: F=-16094.996444 eV  dr2=6.77e1  M=0.000 μB ∫|m|=4.031 μB
SCF iter   2: F=-16121.442448 eV  dr2=2.06e1  M=0.000 μB ∫|m|=3.365 μB
SCF iter  11: F=-16131.221516 eV  dr2=2.67e-5  M=0.000 μB ∫|m|=0.024 μB
SCF iter  20: F=-16131.221605 eV  dr2=2.32e-11  M=0.000 μB ∫|m|=0.000 μB
SCF converged after 20 iterations
Magnetization: 0.0000 μB (80.0000 up, 80.0000 down)
Absolute magnetization: 0.0000 μB (∫|ρ↑−ρ↓|, with the PAW one-centre terms)
E sigma→0 (E₀):  -16131.221605 eV

Our DFT code, spin-polarised r²SCAN, polymorph S54, seeded moments: parallel (some lines and columns)
Crystal: 30 atoms, lattice volume = 295.451 Å³
Starting moments: Σ|m| = 30 μB on 30 of 30 sites
SCF iter   1: F=-16096.504202 eV  dr2=6.66e1  M=0.008 μB ∫|m|=2.229 μB
SCF iter   2: F=-16122.812937 eV  dr2=1.93e1  M=0.000 μB ∫|m|=1.559 μB
SCF iter  10: F=-16131.247132 eV  dr2=3.59e-5  M=0.000 μB ∫|m|=0.066 μB
SCF iter  18: F=-16131.247458 eV  dr2=4.65e-11  M=0.000 μB ∫|m|=0.000 μB
SCF converged after 18 iterations
Magnetization: 0.0000 μB (80.0000 up, 80.0000 down)
Absolute magnetization: 0.0000 μB (∫|ρ↑−ρ↓|, with the PAW one-centre terms)
E sigma→0 (E₀):  -16131.247458 eV

Our DFT code, spin-polarised r²SCAN, polymorph S54, seeded moments: opposed 1 (some lines and columns)
Crystal: 30 atoms, lattice volume = 295.451 Å³
Starting moments: Σ|m| = 30 μB on 30 of 30 sites
SCF iter   1: F=-16096.395476 eV  dr2=6.55e1  M=0.000 μB ∫|m|=4.436 μB
SCF iter   2: F=-16122.162255 eV  dr2=1.94e1  M=0.000 μB ∫|m|=3.717 μB
SCF iter  11: F=-16131.247379 eV  dr2=3.01e-5  M=0.000 μB ∫|m|=0.022 μB
SCF iter  20: F=-16131.247458 eV  dr2=1.78e-11  M=0.000 μB ∫|m|=0.000 μB
SCF converged after 20 iterations
Magnetization: 0.0000 μB (80.0000 up, 80.0000 down)
Absolute magnetization: 0.0000 μB (∫|ρ↑−ρ↓|, with the PAW one-centre terms)
E sigma→0 (E₀):  -16131.247458 eV

Our DFT code, spin-polarised r²SCAN, polymorph S54, seeded moments: opposed 2 (some lines and columns)
Crystal: 30 atoms, lattice volume = 295.451 Å³
Starting moments: Σ|m| = 30 μB on 30 of 30 sites
SCF iter   1: F=-16096.577010 eV  dr2=6.54e1  M=0.000 μB ∫|m|=4.025 μB
SCF iter   2: F=-16122.264369 eV  dr2=1.93e1  M=0.000 μB ∫|m|=3.417 μB
SCF iter  11: F=-16131.247363 eV  dr2=3.88e-5  M=0.000 μB ∫|m|=0.025 μB
SCF iter  20: F=-16131.247458 eV  dr2=2.02e-11  M=0.000 μB ∫|m|=0.000 μB
SCF converged after 20 iterations
Magnetization: 0.0000 μB (80.0000 up, 80.0000 down)
Absolute magnetization: 0.0000 μB (∫|ρ↑−ρ↓|, with the PAW one-centre terms)
E sigma→0 (E₀):  -16131.247458 eV

Our DFT code, spin-polarised r²SCAN, polymorph S64, seeded moments: parallel (some lines and columns)
Crystal: 30 atoms, lattice volume = 295.895 Å³
Starting moments: Σ|m| = 30 μB on 30 of 30 sites
SCF iter   1: F=-16095.501870 eV  dr2=6.74e1  M=0.104 μB ∫|m|=2.235 μB
SCF iter   2: F=-16117.515889 eV  dr2=2.87e1  M=0.000 μB ∫|m|=1.584 μB
SCF iter  10: F=-16131.201249 eV  dr2=7.59e-5  M=0.000 μB ∫|m|=0.081 μB
SCF iter  19: F=-16131.201758 eV  dr2=2.56e-11  M=0.000 μB ∫|m|=0.000 μB
SCF converged after 19 iterations
Magnetization: 0.0000 μB (80.0000 up, 80.0000 down)
Absolute magnetization: 0.0000 μB (∫|ρ↑−ρ↓|, with the PAW one-centre terms)
E sigma→0 (E₀):  -16131.201758 eV

Our DFT code, spin-polarised r²SCAN, polymorph S64, seeded moments: opposed 1 (some lines and columns)
Crystal: 30 atoms, lattice volume = 295.895 Å³
Starting moments: Σ|m| = 30 μB on 30 of 30 sites
SCF iter   1: F=-16096.195488 eV  dr2=6.56e1  M=0.000 μB ∫|m|=4.450 μB
SCF iter   2: F=-16122.077228 eV  dr2=1.94e1  M=0.000 μB ∫|m|=3.722 μB
SCF iter  11: F=-16131.201680 eV  dr2=3.27e-5  M=0.000 μB ∫|m|=0.022 μB
SCF iter  20: F=-16131.201758 eV  dr2=1.59e-11  M=0.000 μB ∫|m|=0.000 μB
SCF converged after 20 iterations
Magnetization: 0.0000 μB (80.0000 up, 80.0000 down)
Absolute magnetization: 0.0000 μB (∫|ρ↑−ρ↓|, with the PAW one-centre terms)
E sigma→0 (E₀):  -16131.201758 eV

Our DFT code, spin-polarised r²SCAN, polymorph S64, seeded moments: opposed 2 (some lines and columns)
Crystal: 30 atoms, lattice volume = 295.895 Å³
Starting moments: Σ|m| = 30 μB on 30 of 30 sites
SCF iter   1: F=-16096.181621 eV  dr2=6.58e1  M=0.000 μB ∫|m|=4.023 μB
SCF iter   2: F=-16122.181933 eV  dr2=1.94e1  M=0.000 μB ∫|m|=3.340 μB
SCF iter  11: F=-16131.201690 eV  dr2=2.82e-5  M=0.000 μB ∫|m|=0.020 μB
SCF iter  20: F=-16131.201758 eV  dr2=1.28e-11  M=0.000 μB ∫|m|=0.000 μB
SCF converged after 20 iterations
Magnetization: 0.0000 μB (80.0000 up, 80.0000 down)
Absolute magnetization: 0.0000 μB (∫|ρ↑−ρ↓|, with the PAW one-centre terms)
E sigma→0 (E₀):  -16131.201758 eV
